# Powder patterns and thermal motion: Os5Pd3, polymorph S6

DFT here is VASP in r²SCAN+rVV10.

Os5Pd3 is treated as an alloy, with no charges.

Conventional cell of polymorph S6 at 300 K, from DFT's static cell and the learned potential's expansion by zero-point and thermal motion together
| Space group | a (Å) | b | c | α (°) | β | γ |
| --- | --- | --- | --- | --- | --- | --- |
| R3m | 2.737 | 2.737 | 106.189 | 90.0 | 90.0 | 120.0 |

Its highest X-ray peaks from 2θ = 3.1° to 70°, simulated for a wavelength of 1.5406 Å and lines 0.12° wide, each given by the reflection that adds the most at its top, and how far the learned potential's own cell would shift that
| h k l | d (Å) | 2θ (°) | Peak's height (highest = 100) | Shift in 2θ (°) |
| --- | --- | --- | --- | --- |
| 1 0 1 | 2.370 | 37.94 | 35 | 0.00 |
| 0 0 48 | 2.212 | 40.75 | 56 | 0.04 |
| 1 0 22 | 2.128 | 42.45 | 72 | 0.00 |
| 1 0 25 | 2.070 | 43.70 | 43 | 0.01 |
| 0 1 26 | 2.050 | 44.15 | 100 | 0.00 |
| 1 1 0 | 1.368 | 68.51 | 44 | −0.01 |

Mean square displacements in S6 at 300 K, in the learned potential (Å²)
| Pd | Os |
| --- | --- |
| 0.0044 | 0.0019 |

Limits and warnings
Texture, absorption, anomalous scattering and diffuse scattering are left out.
